# A search under pressure: Ca3Sc2P4O16

DFT here is VASP in r²SCAN+rVV10.

S5 at 2.5 GPa, as DFT relaxed it:
P1; a 4.829, b 8.553, c 8.696, α 116.2, β 95.9, γ 102.3
Ca 0.075 0.017 0.264
Ca 0.486 0.756 0.359
Ca 0.667 0.280 0.658
Sc 0.822 0.721 0.748
Sc 0.128 0.272 0.042
P 0.490 0.971 0.033
P 0.078 0.011 0.604
P 0.735 0.547 0.038
P 0.180 0.456 0.486
O 0.928 0.828 0.590
O 0.240 0.821 0.886
O 0.959 0.708 0.194
O 0.934 0.487 0.587
O 0.549 0.927 0.184
O 0.194 0.165 0.791
O 0.060 0.391 0.290
O 0.667 0.585 0.883
O 0.398 0.147 0.111
O 0.855 0.050 0.500
O 0.455 0.504 0.101
O 0.295 0.310 0.500
O 0.832 0.373 0.957
O 0.425 0.636 0.561
O 0.777 0.995 0.965
O 0.330 0.995 0.511
Ca has 6 to 8 O at 2.23–2.75 Å; Sc has 6 O at 2.01–2.36 Å; P has 4 O at 1.52–1.57 Å.

VASP's OSZICAR for S5 at 2.5 GPa, and the stress from its OUTCAR, to which the script adds a correction for the finite basis (the Pulay stress):
       N       E                     dE             d eps       ncg     rms          rms(c)
DAV:   1    -0.269288856616E+03   -0.26929E+03   -0.55524E+00  9248   0.171E+01    0.310E+00
DAV:   2    -0.269128099120E+03    0.16076E+00   -0.73147E-01  9288   0.847E+00    0.182E+00
DAV:   3    -0.269127071465E+03    0.10277E-02   -0.21530E-01 10016   0.252E+00    0.160E+00
DAV:   4    -0.269131814388E+03   -0.47429E-02   -0.57567E-02  9744   0.170E+00    0.710E-01
DAV:   5    -0.269126527017E+03    0.52874E-02   -0.12602E-02  9584   0.826E-01    0.341E-01
DAV:   6    -0.269126525883E+03    0.11335E-05   -0.54844E-03  9880   0.450E-01    0.823E-02
DAV:   7    -0.269126539857E+03   -0.13974E-04   -0.23243E-04  9520   0.995E-02    0.768E-02
DAV:   8    -0.269126532065E+03    0.77916E-05   -0.62799E-06  4968   0.324E-02    0.698E-02
DAV:   9    -0.269126504336E+03    0.27729E-04   -0.22434E-04  9232   0.101E-01    0.371E-02
DAV:  10    -0.269126493509E+03    0.10827E-04   -0.19485E-05  5192   0.521E-02    0.246E-02
DAV:  11    -0.269126491936E+03    0.15738E-05   -0.39598E-05  6808   0.367E-02
   1 F= -.26912649E+03 E0= -.26912649E+03  d E =-.178080E-25
  in kB      21.87063    22.02682    22.09091     0.05333     0.11030    -0.07853
  external pressure =       22.00 kB  Pullay stress =        0.00 kB

S7 at 2.5 GPa, as DFT relaxed it:
Cm; a 9.787, b 14.659, c 4.817, α 90.0, β 117.0, γ 90.0
Ca 2a 0.753 0.000 0.803
Ca 4b 0.490 0.868 0.982
Sc 4b 0.099 0.861 0.068
P 2a 0.949 0.000 0.441
P 2a 0.387 0.000 0.440
P 4b 0.735 0.772 0.683
O 4b 0.296 0.913 0.415
O 4b 0.980 0.916 0.288
O 4b 0.663 0.853 0.765
O 4b 0.144 0.744 0.328
O 2a 0.778 0.000 0.356
O 4b 0.404 0.710 0.763
O 2a 0.448 0.000 0.203
O 4b 0.734 0.685 0.862
O 2a 0.042 0.000 0.805
O 2a 0.519 0.000 0.768
Ca has 5 or 7 O at 2.22–2.61 Å; Sc has 6 O at 2.04–2.33 Å; P has 4 O at 1.51–1.57 Å.

VASP's OSZICAR for S7 at 2.5 GPa, and the stress from its OUTCAR, to which the script adds a correction for the finite basis (the Pulay stress):
       N       E                     dE             d eps       ncg     rms          rms(c)
DAV:   1    -0.269262635051E+03   -0.26926E+03   -0.53397E+00  8856   0.171E+01    0.295E+00
DAV:   2    -0.269127857475E+03    0.13478E+00   -0.66623E-01  8896   0.801E+00    0.181E+00
DAV:   3    -0.269126405058E+03    0.14524E-02   -0.19078E-01  9568   0.243E+00    0.154E+00
DAV:   4    -0.269130611093E+03   -0.42060E-02   -0.49852E-02  9328   0.161E+00    0.680E-01
DAV:   5    -0.269126101875E+03    0.45092E-02   -0.10896E-02  9136   0.765E-01    0.312E-01
DAV:   6    -0.269126106152E+03   -0.42769E-05   -0.50121E-03  9504   0.436E-01    0.942E-02
DAV:   7    -0.269126116176E+03   -0.10024E-04   -0.21626E-04  8984   0.955E-02    0.916E-02
DAV:   8    -0.269126110887E+03    0.52884E-05   -0.57618E-06  4768   0.301E-02
   1 F= -.26912611E+03 E0= -.26912611E+03  d E =-.483464E-26
  in kB      21.20789    21.04247    21.10390     0.00000    -0.00000    -0.06797
  external pressure =       21.12 kB  Pullay stress =        0.00 kB

S119 at 2.5 GPa, as DFT relaxed it:
P-1; a 4.934, b 6.287, c 9.662, α 81.4, β 76.6, γ 88.5
Ca 2i 0.634 0.803 0.724
Ca 1c 0.000 0.500 0.000
Sc 2i 0.158 0.235 0.688
P 2i 0.218 0.747 0.551
P 2i 0.377 0.740 0.109
O 2i 0.787 0.068 0.837
O 2i 0.573 0.152 0.585
O 2i 0.845 0.104 0.332
O 2i 0.667 0.453 0.375
O 2i 0.192 0.547 0.200
O 2i 0.625 0.273 0.048
O 2i 0.678 0.737 0.128
O 2i 0.939 0.716 0.511
Ca has 6 or 8 O at 2.27–2.63 Å; Sc has 7 O at 2.07–2.34 Å; P has 4 O at 1.52–1.57 Å.

VASP's OSZICAR for S119 at 2.5 GPa, and the stress from its OUTCAR, to which the script adds a correction for the finite basis (the Pulay stress):
       N       E                     dE             d eps       ncg     rms          rms(c)
DAV:   1    -0.269061228653E+03   -0.26906E+03   -0.54873E+00 12440   0.171E+01    0.300E+00
DAV:   2    -0.268900559200E+03    0.16067E+00   -0.70959E-01 12600   0.827E+00    0.182E+00
DAV:   3    -0.268900233897E+03    0.32530E-03   -0.19803E-01 13448   0.240E+00    0.155E+00
DAV:   4    -0.268904975355E+03   -0.47415E-02   -0.53873E-02 13144   0.167E+00    0.676E-01
DAV:   5    -0.268899588051E+03    0.53873E-02   -0.13063E-02 12896   0.822E-01    0.331E-01
DAV:   6    -0.268899629474E+03   -0.41423E-04   -0.54403E-03 13368   0.468E-01    0.974E-02
DAV:   7    -0.268899644503E+03   -0.15028E-04   -0.26608E-04 12424   0.104E-01    0.901E-02
DAV:   8    -0.268899624865E+03    0.19637E-04   -0.10679E-05  6856   0.459E-02    0.761E-02
DAV:   9    -0.268899590990E+03    0.33875E-04   -0.24730E-04 12440   0.105E-01    0.300E-02
DAV:  10    -0.268899582915E+03    0.80745E-05   -0.22731E-05  7368   0.555E-02    0.188E-02
DAV:  11    -0.268899579288E+03    0.36277E-05   -0.19625E-05  7192   0.367E-02
   1 F= -.26889958E+03 E0= -.26889958E+03  d E =-.124906E-14
  in kB      21.37327    21.08646    21.35941     0.01111     0.23206    -0.07507
  external pressure =       21.27 kB  Pullay stress =        0.00 kB

ScPO4 at 2.5 GPa, as DFT relaxed it:
I41/amd (origin choice 1); a 6.526, b 6.526, c 5.771, α 90.0, β 90.0, γ 90.0
Sc 4a 0.000 0.000 0.000
P 4b 0.500 0.000 0.250
O 16h 0.000 0.182 0.332
Sc has 8 O at 2.13–2.25 Å; P has 4 O at 1.53 Å.

VASP's OSZICAR for ScPO4 at 2.5 GPa, and the stress from its OUTCAR, to which the script adds a correction for the finite basis (the Pulay stress):
       N       E                     dE             d eps       ncg     rms          rms(c)
DAV:   1    -0.129715061607E+03   -0.12972E+03   -0.25563E+00  3248   0.159E+01    0.158E+00
DAV:   2    -0.129713745558E+03    0.13160E-02   -0.13520E-01  3568   0.288E+00    0.119E+00
DAV:   3    -0.129714748327E+03   -0.10028E-02   -0.22489E-02  4208   0.123E+00    0.695E-01
DAV:   4    -0.129715086726E+03   -0.33840E-03   -0.13840E-03  3792   0.332E-01    0.976E-02
DAV:   5    -0.129715052435E+03    0.34291E-04   -0.21503E-04  3952   0.112E-01    0.564E-02
DAV:   6    -0.129715045209E+03    0.72261E-05   -0.20905E-05  2960   0.321E-02    0.250E-02
DAV:   7    -0.129715041915E+03    0.32941E-05   -0.25159E-06  1984   0.199E-02
   1 F= -.12971504E+03 E0= -.12971504E+03  d E =-.420877E-11
  in kB      19.39513    19.39513    20.07757     0.00000    -0.00000     0.00000
  external pressure =       19.62 kB  Pullay stress =        0.00 kB

Ca3P2O8 at 2.5 GPa, as DFT relaxed it:
R-3m; a 5.177, b 5.177, c 18.490, α 90.0, β 90.0, γ 120.0
Ca 3a 0.000 0.000 0.000
Ca 6c 0.667 0.333 0.131
P 6c 0.333 0.667 0.261
O 18h 0.657 0.828 0.100
O 6c 0.667 0.333 0.010
Ca has 6 or 10 O at 2.22–2.65 Å; P has 4 O at 1.52–1.54 Å.

VASP's OSZICAR for Ca3P2O8 at 2.5 GPa, and the stress from its OUTCAR, to which the script adds a correction for the finite basis (the Pulay stress):
       N       E                     dE             d eps       ncg     rms          rms(c)
DAV:   1    -0.140352719107E+03   -0.14035E+03   -0.25745E+00  5904   0.168E+01    0.167E+00
DAV:   2    -0.140356855511E+03   -0.41364E-02   -0.21661E-01  6976   0.405E+00    0.158E+00
DAV:   3    -0.140355509264E+03    0.13462E-02   -0.21548E-02  7456   0.122E+00    0.147E+00
DAV:   4    -0.140354625419E+03    0.88384E-03   -0.26248E-03  6432   0.508E-01    0.352E-01
DAV:   5    -0.140354121218E+03    0.50420E-03   -0.21342E-03  7400   0.390E-01    0.155E-01
DAV:   6    -0.140354175360E+03   -0.54142E-04   -0.51571E-04  6392   0.165E-01    0.775E-02
DAV:   7    -0.140354183546E+03   -0.81862E-05   -0.20728E-05  5440   0.545E-02    0.497E-02
DAV:   8    -0.140354206501E+03   -0.22955E-04   -0.13920E-05  5224   0.259E-02    0.396E-02
DAV:   9    -0.140354200284E+03    0.62172E-05   -0.13866E-06  3512   0.181E-02    0.147E-02
DAV:  10    -0.140354196712E+03    0.35724E-05   -0.27202E-06  3408   0.161E-02
   1 F= -.14035420E+03 E0= -.14035420E+03  d E =-.150945E-20
  in kB      22.69169    22.69169    22.64256    -0.00000    -0.00000     0.00000
  external pressure =       22.68 kB  Pullay stress =        0.00 kB

Further known sources of error: forms, sites, paths or phases that the search missed.
